# The study of a defect in HSE06 for S57: K12Mg4Zn3Sn5F36

Its self-consistent runs, the preliminary ones and those for corrections included. Energies and band edges depend on the cutoff and k-points, and different programs and functionals share no zero. A gap that is reported also takes in k-points off these meshes
| Program | Functional | Cutoff (eV) | Cell | Å³/atom | k-points | Energy (eV) | Band edges on its mesh (eV) | Pressure (GPa) | Largest force (eV/Å) |
| --- | --- | --- | --- | --- | --- | --- | --- | --- | --- |
| Our DFT code | r2scan+rvv10 | 500 | K12Mg4Zn3Sn5F36 | 14.507 | 7 | −95576.10007 | 4.8708 8.9529 | 0.003 | 0.1069 |
| Our DFT code | r2scan+rvv10 | 500 | K12Mg4Zn3Sn5F36 | 14.534 | 7 | −95576.10667 | 4.8780 8.9600 | 0.008 | 0.0085 |
| Our DFT code | r2scan+rvv10 | 500 | K12Mg4Zn3Sn5F36 | 14.534 | 31 | −95576.10666 | 4.8799 8.9153 | 0.008 | 0.0085 |
| Our DFT code | r2scan (the frozen core as stored) | 500 | K12Mg4Zn3Sn5F36 | 14.534 | 7 | −95611.55738 | 4.8888 9.0302 | 1.074 | 0.0146 |
| Our DFT code | r2scan (the frozen core as stored) | 500 | K12Mg4Zn3Sn5F36 | 14.534 | 31 | −95611.55737 | 4.8909 8.9865 | 1.074 | 0.0146 |
| Our DFT code | r2scan (the frozen core as stored) | 500 | K12Mg4Zn3Sn5F36 | 14.534 | 31 | −95611.55737 | 4.8909 8.9865 |  |  |
| Our DFT code | hse06 (the frozen core as stored) | 500 | K12Mg4Zn3Sn5F36 | 14.534 | 4 | −95418.23171 | 4.4372 9.2930 |  |  |
| Our DFT code | r2scan (the frozen core as stored) | 500 | K12Mg4Zn3Sn5F36 | 14.534 | 14 | −95611.55756 | 4.8899 8.9872 | 1.074 | 0.0146 |
| VASP | r2scan | 420 | K12Mg4Zn3Sn5F36 | 14.534 | 14 | −529.40642 |  | −2.505 | 0.1749 |
| VASP | r2scan+rvv10 | 420 | K12Mg4Zn3Sn5F36 | 14.534 | 14 | −514.34789 |  | −3.535 | 0.1914 |
| Our DFT code | r2scan | 500 | K12Mg4Zn3Sn5F36 | 14.534 | 7 | −95611.56132 | 4.8922 9.0320 | 1.079 | 0.0172 |
| Our DFT code | r2scan | 500 | K12Mg4Zn3Sn5F36 | 14.534 | 31 | −95611.56131 | 4.8943 8.9884 | 1.079 | 0.0172 |
| Our DFT code | r2scan | 500 | K12Mg4Zn3Sn5F36 | 14.534 | 7 | −95611.56132 | 4.8922 9.0320 |  |  |

Its other runs
| Program | Run | Functional | Cutoff or basis | Atoms | k-mesh | Charge | Energy (eV) | Levels round the gap (eV) |
| --- | --- | --- | --- | --- | --- | --- | --- | --- |
| VASP | supercell | pbesol | 300 eV | 120 | one point |  | −562.31628 | −0.368 −0.319 3.246 3.375 |
| VASP | supercell | pbesol | 300 eV | 121 | one point | -1 | −566.51989 | −0.372 −0.275 3.287 3.570 |
| VASP | supercell | pbesol | 300 eV | 121 | one point | -1 | −565.24374 | −0.203 0.434 3.262 3.449 |
| VASP | supercell | pbesol | 300 eV | 121 | one point | +1 | −566.26002 | −0.374 −0.098 0.029 3.365 |
| VASP | supercell | pbesol | 300 eV | 121 | one point | +1 | −567.59441 | −0.334 −0.249 2.068 3.376 |
| VASP | supercell | pbesol | 300 eV | 121 | one point | +1 | −567.51485 | −0.376 −0.243 2.258 3.364 |
| VASP | supercell | pbesol | 300 eV | 121 | one point | +1 | −567.41434 | −0.369 −0.318 2.239 3.347 |
| VASP | supercell | pbesol | 300 eV | 121 | one point | +1 | −567.48315 | −0.384 −0.236 2.262 3.363 |
| VASP | supercell | pbesol | 300 eV | 121 | one point |  | −566.45173 | −0.327 −0.179 3.308 3.574; −0.402 −0.307 0.149 3.327 |
| VASP | supercell | pbesol | 300 eV | 121 | one point |  | −566.11470 | −0.299 0.883 3.302 3.451; −0.372 −0.292 1.318 3.312 |
| VASP | supercell | r2scan+rvv10 | 420 eV | 120 | one point |  | −1028.67969 | −0.330 −0.319 3.738 3.834 |
| VASP | supercell | r2scan+rvv10 | 420 eV | 121 | one point | -1 | −1034.08758 | −0.334 −0.223 3.775 4.100 |
| VASP | supercell | r2scan+rvv10 | 420 eV | 121 | one point | +1 | −1035.52930 | −0.320 −0.266 2.759 3.873 |
| VASP | supercell | r2scan+rvv10 | 420 eV | 121 | one point |  | −1033.64025 | −0.300 0.990 3.784 3.884; −0.353 −0.293 1.871 3.802 |
| VASP | supercell distorted for a carrier | pbesol | 300 eV | 121 | one point | -1 | −565.53470 | −0.100 1.443 3.193 3.490 |
| VASP | supercell distorted for a carrier | pbesol | 300 eV | 121 | one point | -1 | −565.25004 | −0.190 1.589 3.134 3.499 |
| VASP | supercell distorted for a carrier | pbesol | 300 eV | 121 | one point | -1 | −565.65673 | −0.088 1.318 3.218 3.518 |
| VASP | supercell distorted for a carrier | pbesol | 300 eV | 121 | one point | -1 | −565.59951 | −0.132 1.375 3.201 3.493 |
| VASP | supercell distorted for a carrier | pbesol | 300 eV | 121 | one point | -1 | −565.56020 | −0.133 1.417 3.201 3.501 |
| VASP | supercell distorted for a carrier | r2scan+rvv10 | 420 eV | 121 | one point | -1 | −1032.97468 | −0.067 1.670 3.631 3.968 |
| VASP | supercell distorted for a carrier | r2scan+rvv10 | 420 eV | 121 | one point | -1 | −1032.63482 | −0.164 1.774 3.584 3.980 |
| VASP | supercell | pbesol | 300 eV | 121 | one point | -1 | −566.52047 | −0.366 −0.259 3.276 3.573 |
| VASP | supercell | pbesol | 300 eV | 121 | one point | -1 | −566.52998 | −0.370 −0.262 3.277 3.570 |
| VASP | supercell | hse06 | 420 eV | 121 | one point | +1 | −673.75600 | −0.742 −0.680 3.095 4.285 |
| VASP | supercell | hse06 | 420 eV | 120 | one point |  | −666.66811 | −0.761 −0.739 4.148 4.208 |
| VASP | supercell | hse06 | 420 eV | 121 | one point | -1 | −672.05849 | −0.750 −0.637 4.170 4.366 |
| VASP | supercell | hse06 | 420 eV | 121 | one point |  | −672.05309 | −0.779 −0.644 4.188 4.378; −0.782 −0.656 0.818 4.197 |
